# A pull to the peak of the stress for S1: ZrBClO3

Its self-consistent runs. A gap that is reported also takes in k-points off these meshes
| Program | Functional | Cutoff (eV) | Cell | Å³/atom | k-points | Energy (eV) | Band edges on its mesh (eV) | Pressure (GPa) | Largest force (eV/Å) |
| --- | --- | --- | --- | --- | --- | --- | --- | --- | --- |
| Our DFT code | r2scan+rvv10 | 500 | Zr4B4O12Cl4 | 14.959 | 16 | −28589.42386 | 3.8335 8.0995 | 0.103 | 0.0007 |
| Our DFT code | r2scan+rvv10 | 500 | Zr4B4O12Cl4 | 15.125 | 16 | −28589.40701 | 3.6850 7.9634 | −1.087 | 0.0004 |
| Our DFT code | r2scan+rvv10 | 500 | Zr4B4O12Cl4 | 15.092 | 16 | −28589.41297 | 3.7336 7.9829 | −0.188 | 0.0011 |
| Our DFT code | r2scan+rvv10 | 500 | Zr4B4O12Cl4 | 14.948 | 16 | −28589.42693 | 3.8365 8.1119 | −0.110 | 0.0015 |
| Our DFT code | r2scan+rvv10 | 500 | Zr4B4O12Cl4 | 14.945 | 16 | −28589.42693 | 3.8390 8.1145 | −0.087 | 0.0008 |
| Our DFT code | r2scan+rvv10 | 500 | Zr4B4O12Cl4 | 15.084 | 16 | −28589.38656 | 3.7218 7.9724 | −0.214 | 0.0013 |
| Our DFT code | r2scan+rvv10 | 500 | Zr4B4O12Cl4 | 15.147 | 16 | −28589.38904 | 3.6768 7.9184 | −0.214 | 0.0021 |
| Our DFT code | r2scan+rvv10 | 500 | Zr4B4O12Cl4 | 15.161 | 16 | −28589.38909 | 3.6660 7.9068 | −0.275 | 0.0011 |
| Our DFT code | r2scan+rvv10 | 500 | Zr4B4O12Cl4 | 15.160 | 16 | −28589.38909 | 3.6661 7.9076 | −0.279 | 0.0016 |
| Our DFT code | r2scan+rvv10 | 500 | Zr4B4O12Cl4 | 15.428 | 16 | −28589.29294 | 3.4539 7.6558 | −0.505 | 0.0021 |
| Our DFT code | r2scan+rvv10 | 500 | Zr4B4O12Cl4 | 15.420 | 16 | −28589.29303 | 3.4604 7.6616 | −0.442 | 0.0017 |
| Our DFT code | r2scan+rvv10 | 500 | Zr4B4O12Cl4 | 15.423 | 16 | −28589.29302 | 3.4587 7.6591 | −0.455 | 0.0017 |
| Our DFT code | r2scan+rvv10 | 500 | Zr4B4O12Cl4 | 15.663 | 16 | −28589.15949 | 3.2719 7.4377 | −0.795 | 0.0007 |
| Our DFT code | r2scan+rvv10 | 500 | Zr4B4O12Cl4 | 15.631 | 16 | −28589.16014 | 3.2961 7.4634 | −0.652 | 0.0009 |
| Our DFT code | r2scan+rvv10 | 500 | Zr4B4O12Cl4 | 15.609 | 16 | −28589.16039 | 3.3124 7.4816 | −0.598 | 0.0011 |
| Our DFT code | r2scan+rvv10 | 500 | Zr4B4O12Cl4 | 15.596 | 16 | −28589.16044 | 3.3202 7.4911 | −0.581 | 0.0014 |
| Our DFT code | r2scan+rvv10 | 500 | Zr4B4O12Cl4 | 15.598 | 16 | −28589.16046 | 3.3193 7.4900 | −0.596 | 0.0019 |
| Our DFT code | r2scan+rvv10 | 500 | Zr4B4O12Cl4 | 15.746 | 16 | −28588.99173 | 3.2617 7.3478 | −1.063 | 0.0007 |
| Our DFT code | r2scan+rvv10 | 500 | Zr4B4O12Cl4 | 15.668 | 16 | −28588.99380 | 3.3149 7.4082 | −0.867 | 0.0012 |
| Our DFT code | r2scan+rvv10 | 500 | Zr4B4O12Cl4 | 15.635 | 16 | −28588.99398 | 3.3385 7.4345 | −0.759 | 0.0024 |
| Our DFT code | r2scan+rvv10 | 500 | Zr4B4O12Cl4 | 15.639 | 16 | −28588.78658 | 3.4230 7.4087 | −1.297 | 0.0016 |
| Our DFT code | r2scan+rvv10 | 500 | Zr4B4O12Cl4 | 15.546 | 16 | −28588.78861 | 3.4894 7.4823 | −1.015 | 0.0004 |
| Our DFT code | r2scan+rvv10 | 500 | Zr4B4O12Cl4 | 15.527 | 16 | −28588.78865 | 3.5024 7.4973 | −0.974 | 0.0014 |
| Our DFT code | r2scan+rvv10 | 500 | Zr4B4O12Cl4 | 15.380 | 16 | −28588.53333 | 3.6974 7.5987 | −1.547 | 0.0006 |
| Our DFT code | r2scan+rvv10 | 500 | Zr4B4O12Cl4 | 15.323 | 16 | −28588.53449 | 3.7419 7.6462 | −1.319 | 0.0015 |
| Our DFT code | r2scan+rvv10 | 500 | Zr4B4O12Cl4 | 15.311 | 16 | −28588.53449 | 3.7510 7.6566 | −1.272 | 0.0024 |
| Our DFT code | r2scan+rvv10 | 500 | Zr4B4O12Cl4 | 15.054 | 16 | −28588.21615 | 4.0245 7.8802 | −1.764 | 0.0088 |
| Our DFT code | r2scan+rvv10 | 500 | Zr4B4O12Cl4 | 15.127 | 16 | −28588.22045 | 3.9887 7.8375 | −1.562 | 0.0048 |
| Our DFT code | r2scan+rvv10 | 500 | Zr4B4O12Cl4 | 15.131 | 16 | −28588.22046 | 3.9842 7.8334 | −1.611 | 0.0099 |
| Our DFT code | r2scan+rvv10 | 500 | Zr4B4O12Cl4 | 14.919 | 16 | −28587.86452 | 4.2451 8.1005 | −1.810 | 0.0079 |
| Our DFT code | r2scan+rvv10 | 500 | Zr4B4O12Cl4 | 15.088 | 16 | −28587.87625 | 4.1333 7.9927 | −1.718 | 0.0096 |
| Our DFT code | r2scan+rvv10 | 500 | Zr4B4O12Cl4 | 15.133 | 16 | −28587.87694 | 4.1059 7.9611 | −1.686 | 0.0091 |
| Our DFT code | r2scan+rvv10 | 500 | Zr4B4O12Cl4 | 15.113 | 16 | −28587.52055 | 4.2387 8.0283 | −1.861 | 0.0104 |
| Our DFT code | r2scan+rvv10 | 500 | Zr4B4O12Cl4 | 15.168 | 16 | −28587.52125 | 4.2007 7.9894 | −1.889 | 0.0100 |
| Our DFT code | r2scan+rvv10 | 500 | Zr4B4O12Cl4 | 15.184 | 16 | −28587.10638 | 4.3171 7.9793 | −2.336 | 0.0058 |
| Our DFT code | r2scan+rvv10 | 500 | Zr4B4O12Cl4 | 15.182 | 16 | −28586.58336 | 4.4589 7.9417 | −3.070 | 0.0023 |
| Our DFT code | r2scan+rvv10 | 500 | Zr4B4O12Cl4 | 15.162 | 16 | −28585.92254 | 4.6185 7.8966 | −4.013 | 0.0016 |
| Our DFT code | r2scan+rvv10 | 500 | Zr4B4O12Cl4 | 15.195 | 16 | −28585.92271 | 4.5981 7.8742 | −4.026 | 0.0082 |
| Our DFT code | r2scan+rvv10 | 500 | Zr4B4O12Cl4 | 15.190 | 16 | −28585.12714 | 4.7278 7.8195 | −5.058 | 0.0064 |
| Our DFT code | r2scan+rvv10 | 500 | Zr4B4O12Cl4 | 15.157 | 16 | −28585.12898 | 4.7575 7.8436 | −5.023 | 0.0077 |
| Our DFT code | r2scan+rvv10 | 500 | Zr4B4O12Cl4 | 15.055 | 16 | −28585.13303 | 4.8494 7.9211 | −4.871 | 0.0006 |
| Our DFT code | r2scan+rvv10 | 500 | Zr4B4O12Cl4 | 14.902 | 16 | −28585.13551 | 4.9812 8.0417 | −4.656 | 0.0066 |
| Our DFT code | r2scan+rvv10 | 500 | Zr4B4O12Cl4 | 14.589 | 16 | −28587.64428 | 4.7086 8.4461 | −5.168 | 0.0075 |
| Our DFT code | r2scan+rvv10 | 500 | Zr4B4O12Cl4 | 13.742 | 16 | −28588.11406 | 5.2069 9.2920 | −1.336 | 0.0042 |
| Our DFT code | r2scan+rvv10 | 500 | Zr4B4O12Cl4 | 13.452 | 16 | −28588.15540 | 5.4377 9.6335 | 0.562 | 0.0045 |
| Our DFT code | r2scan+rvv10 | 500 | Zr4B4O12Cl4 | 13.551 | 16 | −28588.17764 | 5.3466 9.5140 | −0.189 | 0.0012 |
| Our DFT code | r2scan+rvv10 | 500 | Zr4B4O12Cl4 | 13.539 | 16 | −28588.17797 | 5.3567 9.5287 | −0.094 | 0.0091 |
| Our DFT code | r2scan+rvv10 | 500 | Zr4B4O12Cl4 | 13.541 | 16 | −28588.17797 | 5.3550 9.5271 | −0.116 | 0.0057 |
| Our DFT code | r2scan+rvv10 | 500 | Zr4B4O12Cl4 | 13.540 | 16 | −28588.17797 | 5.3559 9.5279 | −0.104 | 0.0076 |
| Our DFT code | r2scan+rvv10 | 500 | Zr4B4O12Cl4 | 15.051 | 16 | −28585.54012 | 4.7984 7.9581 | −4.240 | 0.0063 |
| Our DFT code | r2scan+rvv10 | 500 | Zr4B4O12Cl4 | 15.055 | 16 | −28585.54050 | 4.7913 7.9538 | −4.287 | 0.0064 |
| Our DFT code | r2scan+rvv10 | 500 | Zr4B4O12Cl4 | 14.748 | 16 | −28584.75649 | 5.0755 8.0865 | −5.513 | 0.0087 |
| Our DFT code | r2scan+rvv10 | 500 | Zr4B4O12Cl4 | 14.031 | 16 | −28587.98031 | 5.0713 9.0004 | −2.156 | 0.0090 |
| Our DFT code | r2scan+rvv10 | 500 | Zr4B4O12Cl4 | 13.298 | 16 | −28588.13279 | 5.6144 9.7878 | 1.764 | 0.0022 |
| Our DFT code | r2scan+rvv10 | 500 | Zr4B4O12Cl4 | 13.502 | 16 | −28588.14740 | 5.4387 9.5747 | 0.661 | 0.0038 |
| Our DFT code | r2scan+rvv10 | 500 | Zr4B4O12Cl4 | 13.473 | 16 | −28588.14928 | 5.4631 9.6010 | 0.788 | 0.0061 |
| Our DFT code | r2scan+rvv10 | 500 | Zr4B4O12Cl4 | 13.465 | 16 | −28588.14935 | 5.4704 9.6106 | 0.846 | 0.0063 |
| Our DFT code | r2scan+rvv10 | 500 | Zr4B4O12Cl4 | 13.469 | 16 | −28588.14936 | 5.4667 9.6070 | 0.799 | 0.0051 |
| Our DFT code | r2scan+rvv10 | 500 | Zr4B4O12Cl4 | 13.467 | 16 | −28588.14936 | 5.4686 9.6089 | 0.823 | 0.0043 |
| Our DFT code | r2scan+rvv10 | 500 | Zr4B4O12Cl4 | 14.979 | 16 | −28585.33886 | 4.8908 7.9991 | −4.423 | 0.0067 |
| Our DFT code | r2scan+rvv10 | 500 | Zr4B4O12Cl4 | 14.998 | 16 | −28585.33925 | 4.8727 7.9830 | −4.468 | 0.0059 |
| Our DFT code | r2scan+rvv10 | 500 | Zr4B4O12Cl4 | 14.824 | 16 | −28584.93748 | 5.0538 8.0756 | −5.000 | 0.0082 |
| Our DFT code | r2scan+rvv10 | 500 | Zr4B4O12Cl4 | 14.327 | 16 | −28587.73279 | 4.9408 8.6971 | −3.100 | 0.0033 |
| Our DFT code | r2scan+rvv10 | 500 | Zr4B4O12Cl4 | 13.574 | 16 | −28588.08509 | 5.4201 9.4826 | 0.390 | 0.0007 |
| Our DFT code | r2scan+rvv10 | 500 | Zr4B4O12Cl4 | 13.389 | 16 | −28588.10020 | 5.5693 9.7029 | 1.596 | 0.0093 |
| Our DFT code | r2scan+rvv10 | 500 | Zr4B4O12Cl4 | 13.427 | 16 | −28588.10802 | 5.5363 9.6532 | 1.281 | 0.0051 |
| Our DFT code | r2scan+rvv10 | 500 | Zr4B4O12Cl4 | 13.432 | 16 | −28588.10806 | 5.5320 9.6484 | 1.249 | 0.0122 |
